# Phonons of K2H6PbO6 in DFT: KH2Pb2AuO4

Calculated with VASP (r²SCAN+rVV10) and phonopy.

## The displacements

| Run | Atom | Displacement (Å) | Energy above the undisplaced cell (meV) | Restoring force over displacement (eV/Å²) | Electronic steps |
| --- | --- | --- | --- | --- | --- |
| 1 | H 1 | 0.0071 0.0041 −0.0183 | 3.54 | 14.980 | 8 |
| 2 | H 1 | 0.0060 −0.0174 0.0078 | 3.42 | 12.252 | 9 |
| 3 | H 1 | −0.0173 −0.0100 0.0000 | 1.88 | 4.340 | 8 |
| 4 | H 7 | 0.0071 0.0041 −0.0183 | 5.25 | 22.098 | 8 |
| 5 | H 7 | 0.0060 −0.0174 0.0078 | 6.75 | 29.934 | 8 |
| 6 | H 7 | −0.0173 −0.0100 0.0000 | 4.05 | 17.423 | 8 |
| 7 | H 13 | 0.0071 0.0041 −0.0183 | 1.50 | 4.023 | 8 |
| 8 | H 13 | 0.0060 −0.0174 0.0078 | 1.85 | 5.976 | 8 |
| 9 | H 13 | −0.0173 −0.0100 0.0000 | 6.04 | 25.062 | 8 |
| 10 | O 37 | 0.0071 0.0041 −0.0183 | 5.59 | 22.921 | 8 |
| 11 | O 37 | 0.0060 −0.0174 0.0078 | 4.21 | 16.758 | 8 |
| 12 | O 37 | −0.0173 −0.0100 0.0000 | 2.91 | 10.533 | 8 |
| 13 | O 43 | 0.0071 0.0041 −0.0183 | 6.50 | 28.416 | 9 |
| 14 | O 43 | 0.0060 −0.0174 0.0078 | 7.48 | 33.629 | 8 |
| 15 | O 43 | −0.0173 −0.0100 0.0000 | 5.39 | 22.918 | 8 |
| 16 | O 49 | 0.0071 0.0041 −0.0183 | 2.07 | 6.066 | 8 |
| 17 | O 49 | 0.0060 −0.0174 0.0078 | 2.71 | 10.449 | 8 |
| 18 | O 49 | −0.0173 −0.0100 0.0000 | 6.85 | 30.824 | 8 |
| 19 | K 73 | 0.0071 0.0041 −0.0183 | 1.49 | 2.974 | 8 |
| 20 | K 73 | 0.0060 −0.0174 0.0078 | 1.19 | 2.504 | 8 |
| 21 | K 73 | −0.0173 −0.0100 0.0000 | 1.32 | 2.427 | 8 |
| 22 | Pb 85 | 0.0071 0.0041 −0.0183 | 5.39 | 22.940 | 8 |
| 23 | Pb 85 | 0.0060 −0.0174 0.0078 | 5.45 | 23.249 | 8 |
| 24 | Pb 85 | −0.0173 −0.0100 0.0000 | 5.47 | 23.370 | 8 |
| 25 | H 1 | −0.0071 −0.0041 0.0183 | 4.13 | 15.403 | 8 |
| 26 | H 1 | −0.0060 0.0174 −0.0078 | 3.05 | 12.071 | 8 |
| 27 | H 1 | 0.0173 0.0100 0.0000 | 1.52 | 4.694 | 8 |
| 28 | H 7 | −0.0071 −0.0041 0.0183 | 5.58 | 24.083 | 8 |
| 29 | H 7 | −0.0060 0.0174 −0.0078 | 6.22 | 26.948 | 9 |
| 30 | H 7 | 0.0173 0.0100 0.0000 | 4.41 | 16.887 | 8 |
| 31 | H 13 | −0.0071 −0.0041 0.0183 | 1.63 | 3.614 | 8 |
| 32 | H 13 | −0.0060 0.0174 −0.0078 | 2.25 | 6.500 | 8 |
| 33 | H 13 | 0.0173 0.0100 0.0000 | 6.05 | 27.395 | 8 |
| 34 | O 37 | −0.0071 −0.0041 0.0183 | 5.21 | 23.081 | 9 |
| 35 | O 37 | −0.0060 0.0174 −0.0078 | 4.14 | 16.983 | 8 |
| 36 | O 37 | 0.0173 0.0100 0.0000 | 2.75 | 9.799 | 8 |
| 37 | O 43 | −0.0071 −0.0041 0.0183 | 6.11 | 26.617 | 8 |
| 38 | O 43 | −0.0060 0.0174 −0.0078 | 8.08 | 36.235 | 8 |
| 39 | O 43 | 0.0173 0.0100 0.0000 | 5.50 | 23.515 | 8 |
| 40 | O 49 | −0.0071 −0.0041 0.0183 | 2.03 | 6.448 | 8 |
| 41 | O 49 | −0.0060 0.0174 −0.0078 | 2.96 | 9.917 | 8 |
| 42 | O 49 | 0.0173 0.0100 0.0000 | 6.61 | 28.533 | 8 |
| 43 | K 73 | −0.0071 −0.0041 0.0183 | 1.31 | 2.978 | 8 |
| 44 | K 73 | −0.0060 0.0174 −0.0078 | 1.42 | 2.543 | 8 |
| 45 | K 73 | 0.0173 0.0100 0.0000 | 1.25 | 2.404 | 8 |
| 46 | Pb 85 | −0.0071 −0.0041 0.0183 | 5.38 | 22.940 | 8 |
| 47 | Pb 85 | −0.0060 0.0174 −0.0078 | 5.45 | 23.261 | 8 |
| 48 | Pb 85 | 0.0173 0.0100 0.0000 | 5.47 | 23.386 | 8 |

## The run that the report quotes

```
DAV:   2    -0.878493031122E+03   -0.38645E-01   -0.88221E-01  1048   0.427E+00    0.183E+00
DAV:   3    -0.878494886356E+03   -0.18552E-02   -0.48797E-02  1040   0.952E-01    0.103E+00
DAV:   4    -0.878497157280E+03   -0.22709E-02   -0.13692E-02  1040   0.485E-01    0.245E-01
DAV:   5    -0.878497257496E+03   -0.10022E-03   -0.12323E-03  1032   0.182E-01    0.186E-01
DAV:   6    -0.878497303507E+03   -0.46010E-04   -0.28739E-04  1104   0.795E-02    0.201E-02
DAV:   7    -0.878497309270E+03   -0.57638E-05   -0.26467E-05   928   0.341E-02    0.113E-02
DAV:   8    -0.878497306926E+03    0.23449E-05   -0.37033E-06   560   0.113E-02
   1 F= -.87849731E+03 E0= -.87849731E+03  d E =-.333312E-87
```

```
  FREE ENERGIE OF THE ION-ELECTRON SYSTEM (eV)
  ---------------------------------------------------
  free  energy   TOTEN  =      -878.49730693 eV

  energy  without entropy=     -878.49730693  energy(sigma->0) =     -878.49730693
 POSITION                                       TOTAL-FORCE (eV/Angst)
 -----------------------------------------------------------------------------------
     -8.03183     -5.03432     -1.77223         0.010169      0.008333     -0.010418
     -1.45488     -1.23712     -6.02447         0.005286      0.009065     -0.008602
     -4.74335    -10.73014     -1.77223         0.007904      0.007188     -0.010634
     -1.45488     -8.83153      2.48001         0.008244      0.006582     -0.011015
     -4.74335     -6.93293     -6.02447         0.006962      0.008190     -0.010119
     -1.45488     -5.03432     -1.77223         0.008855      0.006044     -0.011807
     -4.77815     -4.43861     -1.77223         0.162877      0.551762     -0.390213
      1.79881     -0.64140     -6.02447        -0.010557     -0.002716     -0.006599
     -1.48967    -10.13442     -1.77223        -0.011360     -0.005403     -0.007042
      1.79881     -8.23582      2.48001        -0.010578     -0.003546     -0.006626
     -1.48967     -6.33721     -6.02447        -0.012001     -0.007846     -0.002452
      1.79881     -4.43861     -1.77223        -0.010755     -0.002785     -0.007341
     -3.63241    -11.41171      2.48001         0.013269     -0.007225     -0.001426
      2.94454     -7.61450     -1.77223         0.012288     -0.006087     -0.001900
     -3.63241     -7.61450     -1.77223         0.009248     -0.010644     -0.007619
      2.94454     -3.81730     -6.02447         0.012868     -0.005890     -0.001134
     -3.63241     -3.81730     -6.02447         0.012079     -0.005443     -0.001034
     -0.34394     -1.91869     -1.77223         0.011886     -0.006049     -0.002761
     -1.83360    -12.05311      1.77223        -0.004471     -0.012732      0.009306
      4.74335     -8.25590     -2.48001        -0.007113     -0.007747      0.010343
     -1.83360     -8.25590     -2.48001        -0.003819     -0.010808      0.005742
      1.45488     -6.35730      1.77223        -0.007127     -0.008005      0.010198
     -1.83360     -4.45870     -6.73225        -0.011824     -0.002568      0.015023
      1.45488     -2.56009     -2.48001        -0.007537     -0.007002      0.009965
     -5.08729    -12.64883      1.77223         0.011489      0.002184      0.007314
      1.48967     -8.85162     -2.48001         0.010618      0.002844      0.006865
     -5.08729     -8.85162     -2.48001         0.010819      0.001867      0.006849
     -1.79881     -6.95301      1.77223         0.012252      0.002174      0.008172
     -5.08729     -5.05441     -6.73225         0.010541      0.003224      0.007322
     -1.79881     -3.15581     -2.48001         0.010049      0.006026      0.004082
     -6.23302     -5.67572     -2.48001         0.001006      0.023813      0.012238
      0.34394     -1.87852     -6.73225        -0.008743      0.004562      0.003964
     -2.94454    -11.37154     -2.48001        -0.011315      0.006139      0.002608
      0.34394     -9.47293      1.77223        -0.013012      0.006505      0.001513
     -6.23302     -9.47293      1.77223        -0.012716      0.005472      0.002059
      0.34394     -5.67572     -2.48001        -0.011636      0.006089      0.001963
     -5.29422    -13.92456      3.02726        -0.007512      0.006460      0.013226
      1.28274    -10.12736     -1.22499        -0.001474      0.006668      0.011077
     -5.29422    -10.12736     -1.22499        -0.002885      0.009278      0.011876
      1.28274     -6.33015     -5.47723        -0.004274      0.009702      0.011478
     -5.29422     -6.33015     -5.47723        -0.001672      0.005285      0.010703
     -2.00574     -4.43154     -1.22499        -0.007702      0.000929      0.017325
     -5.03077     -5.19966     -1.23278        -0.088488     -0.652060      0.488884
      1.55222     -1.41985     -5.47723        -0.000600     -0.006569      0.001131
     -1.73626    -10.91287     -1.22499         0.000519     -0.000783      0.000851
      1.55222     -9.01427      3.02726         0.001752     -0.004942      0.004631
     -1.73626     -7.11566     -5.47723         0.001293     -0.000347      0.000577
      1.55222     -5.21706     -1.22499         0.001347     -0.004962      0.004376
     -2.83496    -11.23604      3.02726        -0.000268      0.001976      0.006074
      3.74200     -7.43883     -1.22499         0.002093     -0.005997      0.002170
     -2.83496     -7.43883     -1.22499        -0.009584      0.008559      0.008614
      3.74200     -3.64162     -5.47723         0.002532     -0.006656      0.002632
     -2.83496     -3.64162     -5.47723         0.007470     -0.012103     -0.003810
      0.45352     -1.74302     -1.22499         0.003395     -0.008183      0.003251
     -4.57122     -3.16287     -3.02726         0.023037      0.031844     -0.052908
      2.00574      0.63434     -7.27950         0.002993     -0.007679     -0.012260
     -1.28274     -8.85868     -3.02726        -0.000750     -0.002927     -0.008380
      2.00574     -6.96008      1.22499         0.002228     -0.006206     -0.012285
     -4.57122     -6.96008      1.22499         0.004949      0.001651     -0.031660
      2.00574     -3.16287     -3.02726         0.003120     -0.009193     -0.011280
     -4.84070    -11.87038      1.22499        -0.004465      0.007227     -0.005838
      1.73626     -8.07317     -3.02726        -0.002297      0.005956     -0.003826
     -4.84070     -8.07317     -3.02726         0.002611      0.007346      0.002538
     -1.55222     -6.17456      1.22499        -0.005534      0.005211     -0.006369
     -4.84070     -4.27596     -7.27950        -0.000580      0.003684     -0.004909
     -1.55222     -2.37736     -3.02726         0.002543      0.003232     -0.001896
     -7.03048     -5.85140     -3.02726        -0.017670     -0.011359     -0.017174
     -0.45352     -2.05419     -7.27950        -0.003019     -0.001001     -0.006644
     -3.74200    -11.54721     -3.02726        -0.004039      0.007414     -0.002361
     -0.45352     -9.64860      1.22499        -0.001873      0.011797     -0.001124
     -7.03048     -9.64860      1.22499        -0.002393      0.008561     -0.003294
     -0.45352     -5.85140     -3.02726        -0.004404      0.007450     -0.001295
     -3.28848     -1.89860     -7.91267         0.001450      0.000508      0.004103
     -0.00000      0.00000     -3.66043         0.004439     -0.002759      0.006279
     -3.28848     -9.49302      0.59181         0.005270     -0.007589      0.007064
      3.28848     -5.69581     -3.66043         0.003946     -0.003357      0.005567
     -3.28848     -5.69581     -3.66043         0.000416      0.001329      0.004961
      0.00000     -3.79721      0.59181         0.004442     -0.001970      0.006459
     -6.57696     -3.79721     -4.84406        -0.001835      0.002548     -0.002458
     -3.28848     -1.89860     -0.59181        -0.006379      0.001604     -0.008089
     -3.28848     -9.49302     -4.84406        -0.003148      0.001636     -0.006270
     -0.00000     -7.59442     -0.59181        -0.001262      0.001783     -0.005053
     -6.57696     -7.59442     -0.59181        -0.005696      0.006155     -0.008114
     -0.00000     -3.79721     -4.84406        -0.003310      0.003931     -0.003680
      0.00000      0.00000      0.00000         0.001106      0.002540     -0.001801
     -3.28848     -1.89860     -4.25224        -0.015547     -0.008621      0.011501
      3.28848     -5.69581     -0.00000         0.001676     -0.003066      0.001248
     -0.00000     -7.59442     -4.25224         0.004493     -0.005788     -0.002991
      3.28848     -1.89860     -4.25224        -0.004951      0.009667      0.002449
     -3.28848     -5.69581      0.00000        -0.069655      0.036617     -0.052058
 -----------------------------------------------------------------------------------
    total drift:                               -0.000532     -0.000282     -0.000209
```

## Frequencies at the wave vectors that the supercell holds, in THz

(0.500, 0.000, 0.000): 1.10 1.46 2.52 2.59 3.10 3.15 3.49 3.77 3.97 4.81 5.27 5.46 5.62 5.79 6.14 6.64 7.15 7.73 7.93 8.60 8.79 10.81 12.72 12.78 12.81 14.70 14.73 21.39 22.80 23.16 25.11 26.14 26.16 30.12 30.23 30.59 31.84 31.91 33.67 99.43 99.97 100.62 101.07 101.26 102.13

(0.000, 0.333, −0.333): 1.44 2.23 2.26 2.76 3.05 3.37 3.41 3.96 4.11 4.94 5.37 5.39 5.82 6.13 6.36 6.63 7.03 7.18 8.12 8.43 8.73 11.02 12.56 12.68 13.54 14.35 14.67 21.47 22.86 23.20 25.60 25.72 26.23 30.14 30.27 30.30 31.83 31.92 33.63 99.46 100.17 100.35 101.04 101.61 102.24

(0.500, −0.333, 0.333): 2.08 2.24 2.48 3.20 3.28 3.34 3.95 4.09 4.14 4.80 5.26 5.97 6.24 6.32 6.41 6.72 6.99 7.29 7.79 8.27 8.32 11.77 12.11 13.11 13.41 14.26 14.29 21.84 23.06 23.34 25.34 25.44 26.17 30.12 30.15 31.01 31.68 31.82 33.58 99.44 99.99 100.10 101.18 101.44 103.02

Further known sources of error: the electrons' incomplete convergence; the phonons' missing dipole–dipole term.
